# The insertion of one atom for S99: Fr3Pd5

Its self-consistent runs, the preliminary ones and those for corrections included. Energies and band edges depend on the cutoff and k-points, and different programs and functionals share no zero
| Program | Functional | Cutoff (eV) | Cell | Å³/atom | k-points | Energy (eV) | Pressure (GPa) | Largest force (eV/Å) |
| --- | --- | --- | --- | --- | --- | --- | --- | --- |
| VASP | r2scan+rvv10 | 600 | Fr6Pd11 | 32.879 | 8 | −601.82878 | −1.377 | 0.8651 |
| VASP | r2scan+rvv10 (spin) | 600 | Fr6Pd11 | 32.879 | 8 | −601.82877 | −1.380 | 0.8658 |
| VASP | r2scan+rvv10 (spin) | 600 | Fr6Pd11 | 32.879 | 8 | −601.82878 | −1.379 | 0.8653 |
| VASP | r2scan+rvv10 | 600 | Fr6Pd11 | 31.214 | 8 | −602.36868 | −0.020 | 0.0264 |
| VASP | r2scan+rvv10 | 600 | Fr6Pd11 | 35.267 | 10 | −601.67676 | −1.594 | 0.6092 |
| VASP | r2scan+rvv10 (spin) | 600 | Fr6Pd11 | 35.267 | 10 | −601.67675 | −1.597 | 0.6092 |
| VASP | r2scan+rvv10 (spin) | 600 | Fr6Pd11 | 35.267 | 10 | −601.67675 | −1.597 | 0.6093 |
| VASP | r2scan+rvv10 | 600 | Fr6Pd11 | 31.852 | 10 | −602.27952 | −0.016 | 0.0261 |
| VASP | r2scan+rvv10 | 600 | Fr6Pd11 | 31.157 | 8 | −602.37605 | 0.011 | 0.0175 |
| VASP | r2scan+rvv10 | 600 | Fr6Pd11 | 31.157 | 18 | −602.39070 | 0.061 | 0.0768 |
| VASP | r2scan+rvv10 | 600 | Fr6Pd10 | 34.270 | 8 | −581.81266 | 0.028 | 0.0158 |
| VASP | r2scan+rvv10 | 600 | Fr6Pd10 | 34.270 | 18 | −581.81601 | 0.033 | 0.0556 |
| VASP | r2scan+rvv10 | 600 | Fr6Pd10 | 34.139 | 8 | −581.81293 | 0.024 | 0.0114 |
| VASP | r2scan+rvv10 | 600 | Fr6Pd10 | 34.139 | 18 | −581.81438 | 0.044 | 0.0572 |
| VASP | r2scan+rvv10 (spin) | 500 | Fr2Pd3 | 39.167 | 12 | −187.03340 |  | 0.0529 |
| VASP | r2scan+rvv10 | 600 | Fr2Pd3 | 34.993 | 18 | −187.04615 | 0.001 | 0.0167 |
| VASP | r2scan+rvv10 | 600 | Fr2Pd3 | 35.082 | 18 | −187.02482 | −0.026 | 0.0199 |
| VASP | r2scan+rvv10 (spin) | 500 | Fr2Pd3 | 35.082 | 43 | −187.02520 |  | 0.0616 |
| VASP | r2scan+rvv10 | 500 | Fr2Pd3 | 35.082 | 43 | −187.02520 |  | 0.0602 |
| VASP | r2scan+rvv10 | 600 | Fr2Pd3 | 35.082 | 82 | −187.09971 | −0.124 | 0.0605 |
